# A comparison of methods: Cr2SnCl10 (part 1 of 2)

The nominal charges in Cr2SnCl10 are Cr +3, Sn +4 and Cl -1.

VASP's OUTCAR for polymorph S2, relaxed in r2SCAN+D3(BJ)
  FREE ENERGIE OF THE ION-ELECTRON SYSTEM (eV)
  ---------------------------------------------------
  free  energy   TOTEN  =      -550.98807984 eV
  energy  without entropy=     -550.98807984  energy(sigma->0) =     -550.98807984
 Edisp (eV)   -5.05572
  in kB      -1.81615    -1.88277    -2.10347     0.00000    -0.00000     0.06992
  external pressure =       -1.93 kB  Pullay stress =        0.00 kB
 VOLUME and BASIS-vectors are now :
 -----------------------------------------------------------------------------
  energy-cutoff  :      600.00
  volume of cell :     1451.75
      direct lattice vectors                 reciprocal lattice vectors
     0.000000000 10.269070965  0.000000000     0.040913261  0.097379793  0.010100257
    -2.855777956  0.000000000 11.567942706    -0.000037814 -0.000000000  0.086436460
    12.219656634 -5.134535482  0.005345833     0.081826523 -0.000000000  0.020200513
  length of vectors
    10.269070965 11.915232528 13.254564929     0.106107182  0.086436468  0.084283098

VASP's OUTCAR for polymorph S2, relaxed in r2SCAN+D4
  FREE ENERGIE OF THE ION-ELECTRON SYSTEM (eV)
  ---------------------------------------------------
  free  energy   TOTEN  =      -550.21099634 eV
  energy  without entropy=     -550.21099634  energy(sigma->0) =     -550.21099634
  Edisp (eV):   -4.21725
  in kB      -2.11596    -2.01038    -2.24523     0.00000    -0.00000     0.03366
  external pressure =       -2.12 kB  Pullay stress =        0.00 kB
 VOLUME and BASIS-vectors are now :
 -----------------------------------------------------------------------------
  energy-cutoff  :      600.00
  volume of cell :     1470.82
      direct lattice vectors                 reciprocal lattice vectors
     0.000000000 10.296463572  0.000000000     0.040590401  0.097120724  0.009996612
    -2.855981957  0.000000000 11.596473788    -0.000194097 -0.000000000  0.086185308
    12.311355012 -5.148231786  0.027726233     0.081180801 -0.000000000  0.019993224
  length of vectors
    10.296463572 11.942982762 13.344456583     0.105735273  0.086185526  0.083606528

VASP's OUTCAR for polymorph S2, relaxed in r2SCAN+rVV10
  FREE ENERGIE OF THE ION-ELECTRON SYSTEM (eV)
  ---------------------------------------------------
  free  energy   TOTEN  =      -531.78639090 eV
  energy  without entropy=     -531.78639090  energy(sigma->0) =     -531.78639090
  in kB      -2.06874    -2.22575    -2.43794     0.00000    -0.00000     0.07412
  external pressure =       -2.24 kB  Pullay stress =        0.00 kB
 VOLUME and BASIS-vectors are now :
 -----------------------------------------------------------------------------
  energy-cutoff  :      600.00
  volume of cell :     1440.97
      direct lattice vectors                 reciprocal lattice vectors
    -0.000000000 10.253823811  0.000000000     0.041120627  0.097524594  0.010099197
    -2.838471278  0.000000000 11.557326977     0.000065901 -0.000000000  0.086541383
    12.161622138 -5.126911906 -0.009261083     0.082241254 -0.000000000  0.020198394
  length of vectors
    10.253823811 11.900786783 13.198119733     0.106320017  0.086541408  0.084685294

VASP's OUTCAR for polymorph S5, relaxed in r2SCAN+D3(BJ)
  FREE ENERGIE OF THE ION-ELECTRON SYSTEM (eV)
  ---------------------------------------------------
  free  energy   TOTEN  =      -550.98113285 eV
  energy  without entropy=     -550.98113285  energy(sigma->0) =     -550.98113285
 Edisp (eV)   -5.02734
  in kB      -2.35265    -2.27825    -2.52884     0.00000     0.00000    -0.04380
  external pressure =       -2.39 kB  Pullay stress =        0.00 kB
 VOLUME and BASIS-vectors are now :
 -----------------------------------------------------------------------------
  energy-cutoff  :      600.00
  volume of cell :     1459.65
      direct lattice vectors                 reciprocal lattice vectors
    -0.000000000-10.301599668 -0.000000000     0.000000000 -0.097072303  0.000000000
   -11.909252333  0.000000000  0.014146376    -0.083969175  0.000000000 -0.000713738
     0.101130798 -0.000000000-11.897744418    -0.000099839  0.000000000 -0.084050393
  length of vectors
    10.301599668 11.909260735 11.898174216     0.097072303  0.083972209  0.084050453

VASP's OUTCAR for polymorph S5, relaxed in r2SCAN+D4
  FREE ENERGIE OF THE ION-ELECTRON SYSTEM (eV)
  ---------------------------------------------------
  free  energy   TOTEN  =      -550.20465552 eV
  energy  without entropy=     -550.20465552  energy(sigma->0) =     -550.20465552
  Edisp (eV):   -4.20877
  in kB      -2.18183    -2.04656    -2.28362     0.00000     0.00000    -0.05239
  external pressure =       -2.17 kB  Pullay stress =        0.00 kB
 VOLUME and BASIS-vectors are now :
 -----------------------------------------------------------------------------
  energy-cutoff  :      600.00
  volume of cell :     1473.60
      direct lattice vectors                 reciprocal lattice vectors
    -0.000000000-10.321384605  0.000000000     0.000000000 -0.096886226  0.000000000
   -11.977197158  0.000000000  0.015611796    -0.083492929  0.000000000 -0.000722107
     0.103096546 -0.000000000-11.920446011    -0.000109348  0.000000000 -0.083890424
  length of vectors
    10.321384605 11.977207333 11.920891829     0.096886226  0.083496052  0.083890496

VASP's OUTCAR for polymorph S5, relaxed in r2SCAN+rVV10
  FREE ENERGIE OF THE ION-ELECTRON SYSTEM (eV)
  ---------------------------------------------------
  free  energy   TOTEN  =      -531.77795755 eV
  energy  without entropy=     -531.77795755  energy(sigma->0) =     -531.77795755
  in kB      -2.72058    -2.53332    -2.76247     0.00000     0.00000    -0.02299
  external pressure =       -2.67 kB  Pullay stress =        0.00 kB
 VOLUME and BASIS-vectors are now :
 -----------------------------------------------------------------------------
  energy-cutoff  :      600.00
  volume of cell :     1447.18
      direct lattice vectors                 reciprocal lattice vectors
     0.000000000-10.283704847  0.000000000     0.000000000 -0.097241219  0.000000000
   -11.845418308  0.000000000  0.001326542    -0.084420894 -0.000000000 -0.000605050
     0.085146061 -0.000000000-11.880184525    -0.000009426 -0.000000000 -0.084173844
  length of vectors
    10.283704847 11.845418382 11.880489644     0.097241219  0.084423062  0.084173845

VASP's OUTCAR for polymorph S3, relaxed in r2SCAN+D3(BJ)
  FREE ENERGIE OF THE ION-ELECTRON SYSTEM (eV)
  ---------------------------------------------------
  free  energy   TOTEN  =      -550.98537932 eV
  energy  without entropy=     -550.98537932  energy(sigma->0) =     -550.98537932
 Edisp (eV)   -5.06588
  in kB      -1.69793    -1.94875    -1.51553     0.02312    -0.00683    -0.01629
  external pressure =       -1.72 kB  Pullay stress =        0.00 kB
 VOLUME and BASIS-vectors are now :
 -----------------------------------------------------------------------------
  energy-cutoff  :      600.00
  volume of cell :     1448.92
      direct lattice vectors                 reciprocal lattice vectors
    10.265033165 -0.001538747  0.006997913     0.097446887 -0.000016422 -0.042233949
    -0.000270690 11.914125056 -0.005257108     0.000027239  0.083924498 -0.021502694
     5.136162590  3.034362048 11.849548483    -0.000057537  0.000037243  0.084406803
  length of vectors
    10.265035666 11.914126219 13.266473474     0.106205473  0.086635374  0.084406831

VASP's OUTCAR for polymorph S3, relaxed in r2SCAN+D4
  FREE ENERGIE OF THE ION-ELECTRON SYSTEM (eV)
  ---------------------------------------------------
  free  energy   TOTEN  =      -550.20943437 eV
  energy  without entropy=     -550.20943437  energy(sigma->0) =     -550.20943437
  Edisp (eV):   -4.21197
  in kB      -2.44351    -2.68753    -2.41768     0.01830    -0.01882     0.00199
  external pressure =       -2.52 kB  Pullay stress =        0.00 kB
 VOLUME and BASIS-vectors are now :
 -----------------------------------------------------------------------------
  energy-cutoff  :      600.00
  volume of cell :     1472.78
      direct lattice vectors                 reciprocal lattice vectors
    10.300036213 -0.001566849  0.005065735     0.097107591  0.000008842 -0.041787680
    -0.000298144 11.946855119  0.001835063     0.000023226  0.083707314 -0.021334076
     5.151417778  3.049734510 11.971680166    -0.000041094 -0.000012835  0.083551416
  length of vectors
    10.300037578 11.946855263 13.385033123     0.105717049  0.086383203  0.083551428

VASP's OUTCAR for polymorph S3, relaxed in r2SCAN+rVV10
  FREE ENERGIE OF THE ION-ELECTRON SYSTEM (eV)
  ---------------------------------------------------
  free  energy   TOTEN  =      -531.78419584 eV
  energy  without entropy=     -531.78419584  energy(sigma->0) =     -531.78419584
  in kB      -2.23601    -2.45942    -2.08341     0.01467     0.02822     0.00958
  external pressure =       -2.26 kB  Pullay stress =        0.00 kB
 VOLUME and BASIS-vectors are now :
 -----------------------------------------------------------------------------
  energy-cutoff  :      600.00
  volume of cell :     1440.93
      direct lattice vectors                 reciprocal lattice vectors
    10.253997597 -0.000565182 -0.004995249     0.097543567 -0.000007961  0.042341549
    -0.000855552 11.903293942  0.004209051     0.000015175  0.084002706  0.021645801
    -5.125366527 -3.041473166 11.806897310     0.000041263 -0.000029950  0.084706454
  length of vectors
    10.253998829 11.903294717 13.225837030     0.106336985  0.086746733  0.084706469

VASP's OUTCAR for polymorph S1, relaxed in r2SCAN+D3(BJ)
  FREE ENERGIE OF THE ION-ELECTRON SYSTEM (eV)
  ---------------------------------------------------
  free  energy   TOTEN  =      -275.51605682 eV
  energy  without entropy=     -275.51605682  energy(sigma->0) =     -275.51605682
 Edisp (eV)   -2.56872
  in kB      -2.36665    -2.19072    -2.43469     0.00370     0.00798    -0.06172
  external pressure =       -2.33 kB  Pullay stress =        0.00 kB
 VOLUME and BASIS-vectors are now :
 -----------------------------------------------------------------------------
  energy-cutoff  :      600.00
  volume of cell :      713.25
      direct lattice vectors                 reciprocal lattice vectors
     5.926850270 -0.000047942 -0.001909205     0.168732717  0.000001676  0.028046842
    -0.000268108 10.309248814  0.000996805     0.000000839  0.097000262  0.000167709
    -1.940424245 -0.020166713 11.673794983     0.000027596 -0.000008282  0.085666519
  length of vectors
     5.926850578 10.309248866 11.833982519     0.171047815  0.097000407  0.085666524

VASP's OUTCAR for polymorph S1, relaxed in r2SCAN+D4
  FREE ENERGIE OF THE ION-ELECTRON SYSTEM (eV)
  ---------------------------------------------------
  free  energy   TOTEN  =      -275.11779120 eV
  energy  without entropy=     -275.11779120  energy(sigma->0) =     -275.11779120
  Edisp (eV):   -2.14582
  in kB      -2.32306    -2.15396    -2.36736     0.00325     0.00593    -0.04701
  external pressure =       -2.28 kB  Pullay stress =        0.00 kB
 VOLUME and BASIS-vectors are now :
 -----------------------------------------------------------------------------
  energy-cutoff  :      600.00
  volume of cell :      720.95
      direct lattice vectors                 reciprocal lattice vectors
     5.939778669 -0.000071299 -0.001045016     0.168361340  0.000004643  0.027842088
    -0.000309111 10.331030298  0.000146381     0.000001193  0.096795764  0.000174554
    -1.942954140 -0.021163445 11.749063338     0.000014975 -0.000001206  0.085115642
  length of vectors
     5.939778762 10.331030303 11.908652653     0.170647950  0.096795922  0.085115643

VASP's OUTCAR for polymorph S1, relaxed in r2SCAN+rVV10
  FREE ENERGIE OF THE ION-ELECTRON SYSTEM (eV)
  ---------------------------------------------------
  free  energy   TOTEN  =      -265.91942964 eV
  energy  without entropy=     -265.91942964  energy(sigma->0) =     -265.91942964
  in kB      -2.66708    -2.34485    -2.54401    -0.00006    -0.00938     0.08093
  external pressure =       -2.52 kB  Pullay stress =        0.00 kB
 VOLUME and BASIS-vectors are now :
 -----------------------------------------------------------------------------
  energy-cutoff  :      600.00
  volume of cell :      706.94
      direct lattice vectors                 reciprocal lattice vectors
     5.919432030 -0.000901551 -0.006319085     0.168904877 -0.000028575 -0.028332158
     0.001381345 10.289002415 -0.002142310     0.000014591  0.097191109 -0.000198292
     1.946651206  0.023384854 11.605124114     0.000091973  0.000017926  0.086153369
  length of vectors
     5.919435471 10.289002731 11.767281057     0.171264619  0.097191312  0.086153420

VASP's OUTCAR for polymorph S13, relaxed in r2SCAN+D3(BJ)
  FREE ENERGIE OF THE ION-ELECTRON SYSTEM (eV)
  ---------------------------------------------------
  free  energy   TOTEN  =      -550.96064334 eV
  energy  without entropy=     -550.96064334  energy(sigma->0) =     -550.96064334
 Edisp (eV)   -5.07638
  in kB      -2.06899    -2.07410    -2.20112    -0.00466     0.04020     0.00979
  external pressure =       -2.11 kB  Pullay stress =        0.00 kB
 VOLUME and BASIS-vectors are now :
 -----------------------------------------------------------------------------
  energy-cutoff  :      600.00
  volume of cell :     1445.33
      direct lattice vectors                 reciprocal lattice vectors
    11.877915508 -0.000580313 -0.005105343     0.084204543  0.048349539  0.028674644
    -5.915026549 10.301151417  0.000564632     0.000017146  0.097084790  0.028855574
    -2.007156425 -3.511110324 11.814349270     0.000036387  0.000016253  0.084653846
  length of vectors
    11.877916620 11.878605133 12.487410512     0.101243855  0.101282283  0.084653855

VASP's OUTCAR for polymorph S13, relaxed in r2SCAN+D4
  FREE ENERGIE OF THE ION-ELECTRON SYSTEM (eV)
  ---------------------------------------------------
  free  energy   TOTEN  =      -550.17759960 eV
  energy  without entropy=     -550.17759960  energy(sigma->0) =     -550.17759960
  Edisp (eV):   -4.23927
  in kB      -2.27998    -2.27306    -2.28199     0.00375     0.04650     0.02465
  external pressure =       -2.28 kB  Pullay stress =        0.00 kB
 VOLUME and BASIS-vectors are now :
 -----------------------------------------------------------------------------
  energy-cutoff  :      600.00
  volume of cell :     1462.57
      direct lattice vectors                 reciprocal lattice vectors
    11.908430515 -0.002499868 -0.005764340     0.083998031  0.048242999  0.028470259
    -5.931886027 10.326378282  0.003206342     0.000034192  0.096850123  0.028634602
    -2.012386129 -3.516411761 11.895877601     0.000040693 -0.000002727  0.084068812
  length of vectors
    11.908432172 11.908877804 12.566891163     0.100963418  0.100994495  0.084068822

VASP's OUTCAR for polymorph S13, relaxed in r2SCAN+rVV10
  FREE ENERGIE OF THE ION-ELECTRON SYSTEM (eV)
  ---------------------------------------------------
  free  energy   TOTEN  =      -531.76065063 eV
  energy  without entropy=     -531.76065063  energy(sigma->0) =     -531.76065063
  in kB      -2.17645    -2.17290    -2.30849     0.00176     0.00687     0.02546
  external pressure =       -2.22 kB  Pullay stress =        0.00 kB
 VOLUME and BASIS-vectors are now :
 -----------------------------------------------------------------------------
  energy-cutoff  :      600.00
  volume of cell :     1431.73
      direct lattice vectors                 reciprocal lattice vectors
    11.856164274  0.004579579  0.001120122     0.084322849  0.048470008  0.028993576
    -5.907177102 10.279216684 -0.004266790    -0.000040290  0.097272462  0.028759137
    -2.042101042 -3.473683546 11.746231267    -0.000008056  0.000030712  0.085141371
  length of vectors
    11.856165211 11.855676073 12.418156184     0.101490453  0.101434813  0.085141377

VASP's OUTCAR for polymorph S12, relaxed in r2SCAN+D3(BJ)
  FREE ENERGIE OF THE ION-ELECTRON SYSTEM (eV)
  ---------------------------------------------------
  free  energy   TOTEN  =      -550.93085268 eV
  energy  without entropy=     -550.93085268  energy(sigma->0) =     -550.93085268
 Edisp (eV)   -5.06419
  in kB      -1.75843    -1.71879    -1.68718    -0.00188     0.02321    -0.00030
  external pressure =       -1.72 kB  Pullay stress =        0.00 kB
 VOLUME and BASIS-vectors are now :
 -----------------------------------------------------------------------------
  energy-cutoff  :      600.00
  volume of cell :     1447.76
      direct lattice vectors                 reciprocal lattice vectors
    10.308381203  0.000147119 -0.000727376     0.097008443  0.000001210  0.000021262
    -0.000147249 11.870449223 -0.003925642     0.000001719  0.084256502  0.041402209
    -0.002521006 -5.814747117 11.833432893     0.000005963  0.000027951  0.084520067
  length of vectors
    10.308381230 11.870449873 13.184893796     0.097008446  0.093879183  0.084520072

VASP's OUTCAR for polymorph S12, relaxed in r2SCAN+D4
  FREE ENERGIE OF THE ION-ELECTRON SYSTEM (eV)
  ---------------------------------------------------
  free  energy   TOTEN  =      -550.15417929 eV
  energy  without entropy=     -550.15417929  energy(sigma->0) =     -550.15417929
  Edisp (eV):   -4.20909
  in kB      -2.18968    -2.13945    -2.33486    -0.00157     0.00624     0.00010
  external pressure =       -2.22 kB  Pullay stress =        0.00 kB
 VOLUME and BASIS-vectors are now :
 -----------------------------------------------------------------------------
  energy-cutoff  :      600.00
  volume of cell :     1472.16
      direct lattice vectors                 reciprocal lattice vectors
    10.335642161  0.000071365 -0.000607552     0.096752577  0.000001919  0.000019905
    -0.000235407 11.910041533 -0.004140476     0.000001828  0.083977004  0.040961378
    -0.002345065 -5.834342160 11.961281612     0.000004915  0.000029069  0.083617261
  length of vectors
    10.335642179 11.910042255 13.308336175     0.096752579  0.093434317  0.083617267

VASP's OUTCAR for polymorph S12, relaxed in r2SCAN+rVV10
  FREE ENERGIE OF THE ION-ELECTRON SYSTEM (eV)
  ---------------------------------------------------
  free  energy   TOTEN  =      -531.73750651 eV
  energy  without entropy=     -531.73750651  energy(sigma->0) =     -531.73750651
  in kB      -2.11425    -2.16681    -2.25650     0.00213    -0.04058     0.00217
  external pressure =       -2.18 kB  Pullay stress =        0.00 kB
 VOLUME and BASIS-vectors are now :
 -----------------------------------------------------------------------------
  energy-cutoff  :      600.00
  volume of cell :     1442.08
      direct lattice vectors                 reciprocal lattice vectors
    10.293774475  0.000541489 -0.000012959     0.097146095  0.000007715  0.000014324
    -0.000940208 11.865440165 -0.014391812    -0.000004384  0.084328538  0.041358873
    -0.001281714 -5.794067556 11.813794911     0.000000101  0.000102731  0.084697190
  length of vectors
    10.293774490 11.865448930 13.158152252     0.097146097  0.093924750  0.084697252

VASP's OUTCAR for polymorph S7, relaxed in r2SCAN+D3(BJ)
  FREE ENERGIE OF THE ION-ELECTRON SYSTEM (eV)
  ---------------------------------------------------
  free  energy   TOTEN  =      -550.98093154 eV
  energy  without entropy=     -550.98093154  energy(sigma->0) =     -550.98093154
 Edisp (eV)   -5.08905
  in kB      -2.10571    -2.08388    -2.17139     0.00031    -0.02853    -0.00350
  external pressure =       -2.12 kB  Pullay stress =        0.00 kB
 VOLUME and BASIS-vectors are now :
 -----------------------------------------------------------------------------
  energy-cutoff  :      600.00
  volume of cell :     1441.61
      direct lattice vectors                 reciprocal lattice vectors
    11.865124439  0.001171804 -0.002137327     0.084287634 -0.048217503  0.012520695
     5.903077524 10.318559739 -0.001697511    -0.000017345  0.096915574 -0.043153181
     1.250292472  5.243229784 11.775005202     0.000015297  0.000005219  0.084921704
  length of vectors
    11.865124689 11.887766915 12.950113410     0.097908634  0.106088764  0.084921706

VASP's OUTCAR for polymorph S7, relaxed in r2SCAN+D4
  FREE ENERGIE OF THE ION-ELECTRON SYSTEM (eV)
  ---------------------------------------------------
  free  energy   TOTEN  =      -550.19591690 eV
  energy  without entropy=     -550.19591690  energy(sigma->0) =     -550.19591690
  Edisp (eV):   -4.25863
  in kB      -2.05125    -2.01927    -1.95009    -0.00167    -0.02894    -0.00226
  external pressure =       -2.01 kB  Pullay stress =        0.00 kB
 VOLUME and BASIS-vectors are now :
 -----------------------------------------------------------------------------
  energy-cutoff  :      600.00
  volume of cell :     1455.51
      direct lattice vectors                 reciprocal lattice vectors
    11.891358394  0.002637010 -0.003129846     0.084108636 -0.048133714  0.012463934
     5.917401346 10.339689438 -0.001356184    -0.000032749  0.096727815 -0.042928051
     1.252725545  5.254703001 11.839226435     0.000022231 -0.000001645  0.084463356
  length of vectors
    11.891359098 11.913220312 13.013397231     0.097706022  0.105825748  0.084463358

VASP's OUTCAR for polymorph S7, relaxed in r2SCAN+rVV10
  FREE ENERGIE OF THE ION-ELECTRON SYSTEM (eV)
  ---------------------------------------------------
  free  energy   TOTEN  =      -531.78068371 eV
  energy  without entropy=     -531.78068371  energy(sigma->0) =     -531.78068371
  in kB      -2.26034    -2.24634    -2.35433     0.02175    -0.02367    -0.01753
  external pressure =       -2.29 kB  Pullay stress =        0.00 kB
 VOLUME and BASIS-vectors are now :
 -----------------------------------------------------------------------------
  energy-cutoff  :      600.00
  volume of cell :     1430.12
      direct lattice vectors                 reciprocal lattice vectors
    11.843233987 -0.006450056 -0.008133829     0.084418653 -0.048341528  0.012499267
     5.896780385 10.296848189 -0.002630715     0.000023115  0.097092787 -0.043336866
     1.260482524  5.232425164 11.723502976     0.000058575 -0.000011752  0.085297685
  length of vectors
    11.843238536 11.865795736 12.899907415     0.098079784  0.106325415  0.085297706

VASP's OUTCAR for polymorph S4, relaxed in r2SCAN+D3(BJ)
  FREE ENERGIE OF THE ION-ELECTRON SYSTEM (eV)
  ---------------------------------------------------
  free  energy   TOTEN  =      -275.50936944 eV
  energy  without entropy=     -275.50936944  energy(sigma->0) =     -275.50936944
 Edisp (eV)   -2.56745
  in kB      -2.49184    -2.33931    -2.51701     0.01088    -0.07030     0.00643
  external pressure =       -2.45 kB  Pullay stress =        0.00 kB
 VOLUME and BASIS-vectors are now :
 -----------------------------------------------------------------------------
  energy-cutoff  :      600.00
  volume of cell :      713.66
      direct lattice vectors                 reciprocal lattice vectors
     5.935514313 -0.000426246  0.000303516     0.168476721  0.000250932  0.013576828
    -0.014499004 10.299684937 -0.010442576     0.000006497  0.097099786  0.009299102
    -0.939156245 -1.118013614 11.674781839    -0.000004374  0.000086845  0.085662670
  length of vectors
     5.935514336 10.299700436 11.765734141     0.169023071  0.097544050  0.085662714

VASP's OUTCAR for polymorph S4, relaxed in r2SCAN+D4
  FREE ENERGIE OF THE ION-ELECTRON SYSTEM (eV)
  ---------------------------------------------------
  free  energy   TOTEN  =      -275.11095452 eV
  energy  without entropy=     -275.11095452  energy(sigma->0) =     -275.11095452
  Edisp (eV):   -2.14575
  in kB      -3.39566    -3.04100    -3.29949    -0.02773    -0.08088     0.01861
  external pressure =       -3.25 kB  Pullay stress =        0.00 kB
 VOLUME and BASIS-vectors are now :
 -----------------------------------------------------------------------------
  energy-cutoff  :      600.00
  volume of cell :      721.10
      direct lattice vectors                 reciprocal lattice vectors
     5.950239610  0.000427948  0.000453537     0.168059415  0.000211612  0.013492531
    -0.013051727 10.320233557  0.000710383    -0.000007666  0.096896393  0.009140244
    -0.941353052 -1.107756619 11.742619366    -0.000006491 -0.000005870  0.085158801
  length of vectors
     5.950239643 10.320241834 11.832260134     0.168600297  0.097326539  0.085158802

VASP's OUTCAR for polymorph S4, relaxed in r2SCAN+rVV10
  FREE ENERGIE OF THE ION-ELECTRON SYSTEM (eV)
  ---------------------------------------------------
  free  energy   TOTEN  =      -265.91194160 eV
  energy  without entropy=     -265.91194160  energy(sigma->0) =     -265.91194160
  in kB      -2.55820    -2.28501    -2.58409    -0.02376    -0.07721     0.01740
  external pressure =       -2.48 kB  Pullay stress =        0.00 kB
 VOLUME and BASIS-vectors are now :
 -----------------------------------------------------------------------------
  energy-cutoff  :      600.00
  volume of cell :      706.88
      direct lattice vectors                 reciprocal lattice vectors
     5.925399186  0.000095064  0.002172502     0.168759966  0.000246709  0.013722601
    -0.013895958 10.276307335 -0.013858652    -0.000004906  0.097323514  0.009121175
    -0.942468597 -1.088138652 11.610001927    -0.000031585  0.000116127  0.086140950
  length of vectors
     5.925399585 10.276326075 11.698907536     0.169317148  0.097749998  0.086141034
